# Thermoelectric transport: TaBi6SbF40, polymorph S45

The nominal charges in TaBi6SbF40 are Ta +5, Bi +5, Sb +5 and F -1.

Seebeck coefficient from the bands alone at 300 K, by net doping, for S53 with a gap of 6.68 eV, and for each other ordering listed with its own gap, in μV/K (VASP, r²SCAN without spin–orbit coupling; BoltzTraP2; ± is the largest change with a tenth of the k-points left out)
| State | Carriers | 10¹⁸ per cm³ | 10¹⁹ | 10²⁰ | 10¹⁹, with the rate following the density of states |
| --- | --- | --- | --- | --- | --- |
| S53 | electrons | −507 | −311 ± 3 | −133 | −254 |
| S45 | electrons | −508 | −312 ± 2 | −137 | −253 |

Flat bands
The holes of S53 have a mass over 30, so a band's Seebeck coefficient doesn't apply to them.

No power factor or zT
Neither is given for holes and electrons in S53 and S45, since their scattering wasn't calculated.
